# Thermal conductivity of the lattice: Fr5Hg, polymorph S555

The DFT runs are in VASP (r²SCAN+rVV10).

Fr5Hg is treated as an alloy, with no charges.

Thermal conductivity of the lattice of polymorph S555, from three-phonon and isotope scattering in PET-MAD (phono3py, relaxation times, with the terms between branches)
| T (K) | Mean over directions (W/(m K)) | Share from coherence between branches |
| --- | --- | --- |
| 100 | 0.0873 | 79% |
| 200 | 0.0717 | 87% |
| 300 | 0.0608 | 90% |
| 600 | 0.0412 | 93% |
| 900 | 0.0309 | 93% |

At 300 K, in W/(m K)
| Mean | Error bar | Along a | Along b | Along c | Mean with 30 nm grains |
| --- | --- | --- | --- | --- | --- |
| 0.061 | ±0.014 | 0.0690 | 0.0593 | 0.0473 | 0.0606 |

Sources of the error bar of S555, added in quadrature
| Source | Arithmetic | Change (W/(m K)) |
| --- | --- | --- |
| Mesh, carried on to an endless one | (0.061 − 0.060)/(∛(720/288) − 1) | 0.003 |
| Range of the constants | 0.073 − 0.060 | 0.013 |
| The potential against DFT, in the particle part | 0.006 × (0.61²/0.86^3.5 − 1) | −0.002 |
| The potential against DFT, in the coherence | 0.055 × (1/√0.86 − 1) | 0.004 |

Diffusivity κ/C and effusivity √(κC) of S555, from the mean conductivity and the harmonic heat capacity
| T (K) | κ (W/(m K)) | C (MJ/(m³ K)) | Diffusivity (mm²/s) | Effusivity (W √s/(m² K)) |
| --- | --- | --- | --- | --- |
| 100 | 0.0873 | 0.401 | 0.218 | 190 |
| 300 | 0.0608 | 0.413 | 0.147 | 160 |
| 600 | 0.0412 | 0.414 | 0.0995 | 130 |

The modes of S555 at 300 K, with medians weighted by the heat carried as particles
| Median frequency (THz) | Speed (km/s) | Lifetime (ps) | Mean free path (nm) |
| --- | --- | --- | --- |
| 0.3 | 1.16 | 0.47 | 0.71 |

Anharmonicity of S555
| T (K) | Width ÷ frequency, capped at 100%, mean by heat capacity | Heat capacity in overdamped modes | Anharmonic share of the rms force |
| --- | --- | --- | --- |
| 100 | 35.0% | 1.5% | 64% |
| 300 | 82.0% | 47.9% | 110% |
| 600 | 95.2% | 85.6% | 109% |

The potential's forces over r²SCAN+rVV10's, in a shaken cell of S555
| Part | Ratio | Rms miss |
| --- | --- | --- |
| Harmonic | 0.86 | 76% |
| Anharmonic | 0.61 | 271% |

Limits and warnings
The bar is the mean's alone, and covers the mesh and the range of the third-order constants, and the potential's difference from DFT. It doesn't cover the harmonic supercell's size, four-phonon scattering, the shift of frequencies with temperature or defects, which may matter more.
In S555 a shorter range for the third-order constants changes the value by 22%, so it isn't converged in that range.
In S555 the modes' widths at 300 K average 82% of their frequencies, counting none as over 100%, and modes wider than their frequency hold 47.9% of the heat capacity. The theory takes the widths to be small, so the value is far rougher than its bar.
This is the lattice's part alone. If it is a metal, as in the DFT that relaxed it, the electrons carry heat too and scatter the phonons, and both are left out.
For these phonons DFT's structure of S555 was relaxed afresh in PET-MAD, which changed it by 15.4% in volume and up to 0.57 Å in an atom's place. The phonons are those of the result, which can differ from the search's structure too.
With the force constants interpolated between the supercell's own wave vectors, S555 has imaginary modes down to 0.24i THz, which are left out of any sum that meets them. At q = (−2/19, 1/19, −5/19) in the primitive cell's reciprocal axes, interpolation gives 0.24i THz, and a supercell that holds that wave vector gives 0.22 THz. So that mode is an artefact of the interpolation.
In S555 64% of the rms force at 100 K isn't harmonic, so its values at that temperature and above are rough.
The values are for a perfect crystal, and assume that the phase survives at each temperature.

Potential
The potential here is PET-MAD (pet-mad-s v1.6.0), an open one that learned r²SCAN and covers these elements. It has no spin–orbit coupling, and no bar covers that. Fr is given a mass of 223.02, and the heat and damage of radioactive decay are left out.

Wall time and hardware
The test of anharmonicity, the third-order constants and phono3py's three runs, in PET-MAD, for S555 (12 atoms in the cell): 157 s on 60 CPU cores, of which the potential used 20.
Three self-consistent points with forces in r²SCAN+rVV10 (VASP, without symmetry), for S555 (24 atoms in the cell): 76 min on 16 CPU cores.




Further known sources of error: the Lorentzian lines, which overstate the terms between branches.